# Searches of neighbouring compositions: Sr5Ti9Hg3PbO27

DFT here is VASP in r²SCAN+rVV10. “The potential” is a learned interatomic potential.

Ti2HgO5, as DFT relaxed it:
P-1; a 3.715, b 6.391, c 9.261, α 72.1, β 84.8, γ 73.6
Ti 2i 0.726 0.477 0.655
Ti 2i 0.578 0.931 0.351
Hg 2i 0.122 0.237 0.009
O 2i 0.291 0.575 0.145
O 2i 0.430 0.944 0.855
O 2i 0.888 0.149 0.648
O 2i 0.424 0.199 0.408
O 2i 0.743 0.568 0.388
Ti has 5 or 6 O at 1.78–2.15 Å, not counting any longer bonds; Hg has 2 O at 2.02–2.04 Å.

The relaxation of Ti2HgO5 on the coarser k-mesh, printed by the script:
step   energy/eV  volume/Å³  force/(eV/Å)  pressure/GPa  cycles
   1  -257.12708    199.415        0.1345         0.943       9
   2  -257.13849    200.658        0.0255         0.047      13
   3   -257.1391    200.719        0.0138        -0.068      13

VASP's OSZICAR for Ti2HgO5, on the final 7×4×3 k-mesh:
       N       E                     dE             d eps       ncg     rms          rms(c)
DAV:   1    -0.257686593729E+03   -0.25769E+03   -0.45427E+00 14671   0.308E+01    0.496E+00
DAV:   2    -0.257186604125E+03    0.49999E+00   -0.13442E+00 14980   0.203E+01    0.207E+00
DAV:   3    -0.257140237593E+03    0.46367E-01   -0.20398E-01 15385   0.697E+00    0.841E-01
DAV:   4    -0.257139725587E+03    0.51201E-03   -0.41974E-02 15580   0.195E+00    0.384E-01
DAV:   5    -0.257139752213E+03   -0.26626E-04   -0.49322E-03 15564   0.899E-01    0.289E-01
DAV:   6    -0.257139835436E+03   -0.83223E-04   -0.12824E-03 14940   0.394E-01    0.119E-01
DAV:   7    -0.257139749507E+03    0.85928E-04   -0.46934E-04 14892   0.237E-01    0.622E-02
DAV:   8    -0.257139744436E+03    0.50711E-05   -0.80814E-05 13660   0.104E-01    0.235E-02
DAV:   9    -0.257139745127E+03   -0.69030E-06   -0.57802E-06  7068   0.419E-02
   1 F= -.25713975E+03 E0= -.25713975E+03  d E =-.551654E-22

Ti3HgO7, as DFT relaxed it:
P21/c; a 10.812, b 3.729, c 13.090, α 90.0, β 94.8, γ 90.0
Ti 4e 0.891 0.339 0.772
Ti 4e 0.568 0.274 0.845
Ti 4e 0.654 0.206 0.117
Hg 4e 0.133 0.235 0.992
O 4e 0.074 0.156 0.243
O 4e 0.388 0.282 0.880
O 4e 0.480 0.222 0.177
O 4e 0.908 0.361 0.912
O 4e 0.638 0.249 0.972
O 4e 0.709 0.282 0.769
O 4e 0.827 0.148 0.116
Ti has 5 or 6 O at 1.76–2.10 Å, not counting any longer bonds; Hg has 2 O at 2.04–2.07 Å.

The relaxation of Ti3HgO7 on the coarser k-mesh, printed by the script:
step   energy/eV  volume/Å³  force/(eV/Å)  pressure/GPa  cycles
   1  -660.53293    523.177        0.2934         1.021      11
   2  -660.56752      525.8        0.0394         0.085      13
   3   -660.5686    525.879        0.0075        -0.023      18

VASP's OSZICAR for Ti3HgO7, on the final 6×2×2 k-mesh:
       N       E                     dE             d eps       ncg     rms          rms(c)
DAV:   1    -0.661014849222E+03   -0.66101E+03   -0.10366E+01 14408   0.211E+01    0.481E+00
DAV:   2    -0.660594866529E+03    0.41998E+00   -0.15708E+00 14632   0.134E+01    0.194E+00
DAV:   3    -0.660587272778E+03    0.75938E-02   -0.22350E-01 14608   0.406E+00    0.112E+00
DAV:   4    -0.660589852970E+03   -0.25802E-02   -0.48396E-02 15352   0.127E+00    0.654E-01
DAV:   5    -0.660591175618E+03   -0.13226E-02   -0.12353E-02 13872   0.674E-01    0.352E-01
DAV:   6    -0.660590861999E+03    0.31362E-03   -0.24765E-03 14424   0.380E-01    0.122E-01
DAV:   7    -0.660590816763E+03    0.45237E-04   -0.12058E-03 14008   0.183E-01    0.457E-02
DAV:   8    -0.660590824216E+03   -0.74537E-05   -0.16435E-04 11120   0.886E-02    0.257E-02
DAV:   9    -0.660590821257E+03    0.29598E-05   -0.17768E-05  6640   0.445E-02
   1 F= -.66059082E+03 E0= -.66059082E+03  d E =-.412811E-48

TiHgO3, as DFT relaxed it:
P-1; a 3.732, b 5.489, c 6.641, α 96.9, β 98.6, γ 108.0
Ti 2i 0.621 0.767 0.409
Hg 2i 0.886 0.270 0.099
O 2i 0.417 0.188 0.865
O 2i 0.835 0.154 0.549
O 2i 0.375 0.388 0.322
Ti has 6 O at 1.86–2.07 Å; Hg has 2 O at 2.04–2.05 Å.

The relaxation of TiHgO3 on the coarser k-mesh, printed by the script:
step   energy/eV  volume/Å³  force/(eV/Å)  pressure/GPa  cycles
   1  -183.92577    124.951         0.152         1.336       9
   2  -183.93349    125.914        0.0269         0.047      13
   3  -183.93367    125.919        0.0091        -0.048      15

VASP's OSZICAR for TiHgO3, on the final 7×5×4 k-mesh:
       N       E                     dE             d eps       ncg     rms          rms(c)
DAV:   1    -0.184084184356E+03   -0.18408E+03   -0.26454E+00 15916   0.229E+01    0.302E+00
DAV:   2    -0.183958633207E+03    0.12555E+00   -0.50632E-01 17356   0.133E+01    0.154E+00
DAV:   3    -0.183933495914E+03    0.25137E-01   -0.82515E-02 17868   0.488E+00    0.685E-01
DAV:   4    -0.183933768179E+03   -0.27226E-03   -0.96050E-03 17228   0.951E-01    0.323E-01
DAV:   5    -0.183933823868E+03   -0.55689E-04   -0.13465E-03 16276   0.543E-01    0.139E-01
DAV:   6    -0.183933830776E+03   -0.69081E-05   -0.25189E-04 16076   0.167E-01    0.462E-02
DAV:   7    -0.183933816099E+03    0.14677E-04   -0.51383E-05 13036   0.105E-01    0.136E-02
DAV:   8    -0.183933817555E+03   -0.14563E-05   -0.16260E-05  9060   0.450E-02
   1 F= -.18393382E+03 E0= -.18393382E+03  d E =-.359542E-74

Sr3Ti4HgO12, as DFT relaxed it:
P42/mnm; a 7.795, b 7.795, c 7.772, α 90.0, β 90.0, γ 90.0
Sr 4c 0.500 0.000 0.000
Sr 2b 0.000 0.000 0.500
Ti 8j 0.252 0.252 0.252
Hg 2a 0.000 0.000 0.000
O 16k 0.488 0.244 0.783
O 4g 0.760 0.240 0.000
O 4f 0.195 0.195 0.000
Sr has 10 or 12 O at 2.54–2.91 Å; Ti has 6 O at 1.85–2.08 Å; Hg has 2 O at 2.15 Å.

The relaxation of Sr3Ti4HgO12 on the coarser k-mesh, printed by the script:
step   energy/eV  volume/Å³  force/(eV/Å)  pressure/GPa  cycles
   1  -599.83722    469.714        0.1491         1.258      11
   2  -599.85556     472.28        0.0149        -0.023      17

VASP's OSZICAR for Sr3Ti4HgO12, on the final 3×3×3 k-mesh:
       N       E                     dE             d eps       ncg     rms          rms(c)
DAV:   1    -0.600722246399E+03   -0.60072E+03   -0.94014E+00  4256   0.225E+01    0.229E+01
DAV:   2    -0.599967893187E+03    0.75435E+00   -0.21310E+00  4632   0.174E+01    0.139E+01
DAV:   3    -0.599979641771E+03   -0.11749E-01   -0.54420E-01  4856   0.890E+00    0.543E+00
DAV:   4    -0.599918726835E+03    0.60915E-01   -0.10420E-01  4880   0.391E+00    0.773E-01
DAV:   5    -0.599920276853E+03   -0.15500E-02   -0.29355E-02  4840   0.126E+00    0.785E-01
DAV:   6    -0.599920569724E+03   -0.29287E-03   -0.25436E-03  5112   0.330E-01    0.126E-01
DAV:   7    -0.599920580496E+03   -0.10772E-04   -0.34012E-04  4664   0.153E-01    0.173E-01
DAV:   8    -0.599920576305E+03    0.41906E-05   -0.51813E-05  3008   0.572E-02
   1 F= -.59992058E+03 E0= -.59992058E+03  d E =-.274334E-98

HgO, as DFT relaxed it:
Pnma; a 6.643, b 5.510, c 3.526, α 90.0, β 90.0, γ 90.0
Hg 4c 0.615 0.750 0.749
O 4c 0.864 0.750 0.085
Hg has 2 O at 2.03–2.04 Å.

The relaxation of HgO on the coarser k-mesh, printed by the script:
step   energy/eV  volume/Å³  force/(eV/Å)  pressure/GPa  cycles
   1  -221.35669    133.957        0.0763        -1.792       9
   2  -221.37649    131.292        0.0732        -1.032      11
   3  -221.39059    128.233        0.0065         0.202      13
   4  -221.39096    128.588        0.0019         0.152      13
   5  -221.39083    129.062        0.0023        -0.042      12

VASP's OSZICAR for HgO, on the final 7×4×4 k-mesh:
       N       E                     dE             d eps       ncg     rms          rms(c)
DAV:   1    -0.221415066733E+03   -0.22142E+03   -0.15884E+00  6824   0.135E+01    0.219E+00
DAV:   2    -0.221392512959E+03    0.22554E-01   -0.14449E-01  8128   0.366E+00    0.125E+00
DAV:   3    -0.221391704628E+03    0.80833E-03   -0.10939E-02  7768   0.140E+00    0.513E-01
DAV:   4    -0.221391571877E+03    0.13275E-03   -0.11739E-03  7304   0.272E-01    0.102E-01
DAV:   5    -0.221391577781E+03   -0.59046E-05   -0.22545E-04  7704   0.161E-01    0.442E-02
DAV:   6    -0.221391578786E+03   -0.10047E-05   -0.20376E-05  5808   0.563E-02
   1 F= -.22139158E+03 E0= -.22139158E+03  d E =-.292791-116

SrTiO3, as DFT relaxed it:
Pm-3m; a 3.897, b 3.897, c 3.897, α 90.0, β 90.0, γ 90.0
Sr 1a 0.000 0.000 0.000
Ti 1b 0.500 0.500 0.500
O 3c 0.500 0.000 0.500
Sr has 12 O at 2.76 Å; Ti has 6 O at 1.95 Å.

The relaxation of SrTiO3 on the coarser k-mesh, printed by the script:
step  energy/eV  volume/Å³  force/(eV/Å)  pressure/GPa  cycles
   1  -69.40062     59.767             0        -1.803       8
   2  -69.40406     59.182             0         0.051      10

VASP's OSZICAR for SrTiO3, on the final 6×6×6 k-mesh:
       N       E                     dE             d eps       ncg     rms          rms(c)
DAV:   1    -0.694370584682E+02   -0.69437E+02   -0.95429E-01  2400   0.866E+00    0.730E+00
DAV:   2    -0.694224707137E+02    0.14588E-01   -0.84081E-02  3072   0.373E+00    0.432E+00
DAV:   3    -0.694247934798E+02   -0.23228E-02   -0.42350E-02  3184   0.237E+00    0.137E+00
DAV:   4    -0.694199428251E+02    0.48507E-02   -0.11657E-02  3360   0.127E+00    0.229E-01
DAV:   5    -0.694199394523E+02    0.33728E-05   -0.57242E-04  2448   0.142E-01    0.310E-01
DAV:   6    -0.694199454261E+02   -0.59738E-05   -0.40999E-05  2976   0.651E-02    0.153E-02
DAV:   7    -0.694199464688E+02   -0.10427E-05   -0.30991E-06  2480   0.120E-02
   1 F= -.69419946E+02 E0= -.69419946E+02  d E =-.674109E-17

The lowest states of the two searches for TiHgO3, in the potential:
group  atoms  Å³/atom  meV/atom
P-1       10    12.49       0.0
P-1       10    12.50       0.0
P-1       20    13.04       9.0
P-1       20    13.03       9.0
P-1       20    13.35       9.1
P-1       20    13.35       9.1
Pc        40    13.16      11.4
Pc        40    13.16      11.4
C2/c      40    12.87      12.5
C2/c      40    12.87      12.5
P-1       60    12.96      14.4
Pnna      20    11.99      16.7

The lowest of them:
P-1; a 3.726, b 5.478, c 6.623, α 96.8, β 98.7, γ 108.2
Ti 2i 0.619 0.767 0.408
Hg 2i 0.884 0.269 0.102
O 2i 0.418 0.190 0.867
O 2i 0.835 0.154 0.549
O 2i 0.376 0.387 0.322
Ti has 6 O at 1.85–2.07 Å; Hg has 2 O at 2.04–2.05 Å.

The lowest states of the two searches for SrTi2HgO6, in the potential:
group   atoms  Å³/atom  meV/atom
P21/c      40    11.61       0.0
P21/c      40    11.61       0.0
C2         40    11.52       2.9
C2         40    11.52       2.9
P21212     40    11.51       3.9
P1         60    11.52       4.2
P1         60    11.54       5.3
P-1        40    11.55       5.7
P2/m       40    11.55       5.7
P1         60    11.56       6.6
Pm         20    11.53       6.9
P3         30    11.52       6.9

The lowest of them:
P21/c; a 7.684, b 7.707, c 10.979, α 90.0, β 134.4, γ 90.0
Sr 2b 0.500 0.000 0.000
Sr 2c 0.000 0.000 0.500
Ti 4e 0.000 0.757 0.755
Ti 4e 0.496 0.752 0.248
Hg 2d 0.500 0.500 0.000
Hg 2a 0.000 0.500 0.500
O 4e 0.325 0.208 0.513
O 4e 0.766 0.747 0.275
O 4e 0.831 0.296 0.321
O 4e 0.519 0.020 0.235
O 4e 0.954 0.008 0.240
O 4e 0.268 0.739 0.990
Sr has 10 or 12 O at 2.48–2.91 Å; Ti has 6 O at 1.81–2.16 Å; Hg has 2 or 4 O at 2.11–2.52 Å.

The lowest states of the two searches for Sr2Ti3HgO9, in the potential:
group  atoms  Å³/atom  meV/atom
P1        60    11.62       0.0
Pc        60    11.62       1.0
P1        60    11.62       2.4
P1        60    11.63       3.3
P1        60    11.62       4.0
P1        60    11.64       4.3
P1        60    11.62       4.3
P21       60    11.60       4.5
P1        60    11.61       5.4
P1        60    11.63       5.5
P1        60    11.62       5.9
P1        60    11.63       6.3

The lowest of them:
P1; a 6.700, b 6.700, c 16.905, α 97.3, β 97.7, γ 109.5
Sr 0.828 0.331 0.164
Sr 0.339 0.827 0.165
Sr 0.166 0.164 0.334
Sr 0.660 0.174 0.832
Sr 0.833 0.828 0.664
Sr 0.169 0.665 0.836
Sr 0.003 0.997 0.998
Sr 0.500 0.498 0.999
Ti 0.834 0.827 0.165
Ti 0.661 0.162 0.334
Ti 0.154 0.656 0.332
Ti 0.330 0.326 0.166
Ti 0.986 0.995 0.497
Ti 0.494 0.489 0.497
Ti 0.840 0.325 0.659
Ti 0.657 0.662 0.827
Ti 0.159 0.166 0.827
Ti 0.321 0.807 0.662
Ti 0.998 0.496 0.997
Ti 0.500 0.997 0.996
Hg 0.663 0.668 0.331
Hg 0.995 0.506 0.497
Hg 0.485 0.984 0.501
Hg 0.349 0.314 0.663
O 0.311 0.529 0.266
O 0.927 0.401 0.317
O 0.746 0.965 0.265
O 0.078 0.108 0.177
O 0.039 0.755 0.245
O 0.500 0.215 0.246
O 0.929 0.693 0.081
O 0.597 0.396 0.406
O 0.015 0.817 0.405
O 0.397 0.162 0.082
O 0.874 0.155 0.432
O 0.261 0.746 0.999
O 0.169 0.432 0.093
O 0.716 0.802 0.509
O 0.599 0.573 0.164
O 0.289 0.572 0.434
O 0.425 0.946 0.359
O 0.669 0.931 0.093
O 0.265 0.046 0.740
O 0.934 0.906 0.829
O 0.708 0.487 0.741
O 0.087 0.609 0.687
O 0.979 0.261 0.761
O 0.510 0.792 0.761
O 0.991 0.187 0.600
O 0.613 0.849 0.924
O 0.085 0.320 0.924
O 0.420 0.612 0.602
O 0.842 0.578 0.913
O 0.297 0.210 0.497
O 0.148 0.857 0.572
O 0.750 0.265 0.007
O 0.592 0.073 0.649
O 0.344 0.079 0.913
O 0.415 0.438 0.843
O 0.728 0.440 0.573
Sr has 10 to 12 O at 2.47–2.98 Å; Ti has 6 O at 1.82–2.14 Å; Hg has 4 or 6 O at 2.27–2.75 Å.

The lowest states of the two searches for Sr3Ti4HgO12, in the potential:
group    atoms  Å³/atom  meV/atom
P42/mnm     40    11.74       0.0
P42/mnm     40    11.74       0.0
R3          40    11.66       3.0
R3          40    11.66       3.0
Pc          40    11.68       3.6
P1          40    11.67       5.1
Cm          60    11.69       5.8
Cm          60    11.69       5.8
I-42m       60    11.69       5.9
R3          40    11.67       6.1
R3          40    11.67       6.1
P1          40    11.67       6.2

The lowest of them:
P42/mnm; a 7.779, b 7.779, c 7.763, α 90.0, β 90.0, γ 90.0
Sr 4c 0.500 0.000 0.000
Sr 2b 0.000 0.000 0.500
Ti 8j 0.253 0.253 0.252
Hg 2a 0.000 0.000 0.000
O 16k 0.488 0.245 0.784
O 4g 0.761 0.239 0.000
O 4f 0.194 0.194 0.000
Sr has 10 or 12 O at 2.54–2.91 Å; Ti has 6 O at 1.84–2.08 Å; Hg has 2 O at 2.14 Å.

The lowest states of the two searches for SrTi4Hg3O12, in the potential:
group   atoms  Å³/atom  meV/atom
R-3        40    11.39       0.0
R-3        40    11.39       0.0
C2         20    13.14       9.4
P1         20    13.05       9.6
P-1        20    12.98       9.7
P1         20    12.99       9.7
P1         20    12.99       9.8
P21        40    11.41      14.5
P21212     40    11.36      15.5
P1         40    11.36      18.6
R3         20    11.40      19.1
R3         40    11.40      19.1

The lowest of them:
R-3; a 10.881, b 10.881, c 13.334, α 90.0, β 90.0, γ 120.0
Sr 3b 0.333 0.667 0.167
Sr 3a 0.000 0.000 0.000
Ti 6c 0.333 0.667 0.916
Ti 18f 0.502 0.501 0.248
Hg 9e 0.500 0.500 0.000
Hg 9d 0.833 0.167 0.167
O 18f 0.581 0.908 0.187
O 18f 0.202 0.693 0.004
O 18f 0.934 0.555 0.363
O 18f 0.561 0.391 0.173
Sr has 12 O at 2.65–2.72 Å; Ti has 6 O at 1.84–2.11 Å; Hg has 4 O at 2.15–2.46 Å.

The lowest states of the two searches for Ti2HgPbO6, in the potential:
group  atoms  Å³/atom  meV/atom
C2        20    13.74       0.0
C2        20    13.74       0.0
P1        20    13.43       1.7
P1        20    13.43       1.7
P1        20    13.60       2.3
P1        20    13.60       2.3
P1        40    13.66       2.9
C2        20    13.85       3.0
P1        40    13.51       3.1
P1        40    13.51       3.1
P1        40    13.48       3.2
P1        20    13.56       3.4

The lowest of them:
C2; a 16.781, b 3.752, c 10.850, α 90.0, β 126.4, γ 90.0
Ti 4c 0.155 0.928 0.865
Ti 4c 0.272 0.423 0.791
Hg 4c 0.856 0.121 0.591
Pb 2a 0.000 0.566 0.000
Pb 2b 0.000 0.494 0.500
O 4c 0.752 0.923 0.204
O 4c 0.888 0.921 0.010
O 4c 0.195 0.426 0.887
O 4c 0.626 0.354 0.235
O 4c 0.039 0.935 0.684
O 4c 0.170 0.460 0.571
Ti has 5 or 6 O at 1.76–2.09 Å, not counting any longer bonds; Hg has 2 O at 1.99–2.00 Å; Pb has 4 or 6 O at 2.36–2.69 Å.

The lowest states of the two searches for Ti4Hg3PbO12, in the potential:
group  atoms  Å³/atom  meV/atom
C2        20    13.36       0.0
P1        20    13.18       0.3
P1        20    13.18       0.3
P1        40    13.35       6.2
P-1       40    13.23       6.7
C2        20    13.44       6.7
P-1       40    13.23       7.0
P1        40    13.21       7.1
P1        40    13.21       7.1
P1        40    13.41       8.0
P1        20    13.19       8.6
P-1       40    13.51       9.3

The lowest of them:
C2; a 16.559, b 3.758, c 10.854, α 90.0, β 127.7, γ 90.0
Ti 4c 0.152 0.448 0.861
Ti 4c 0.268 0.953 0.790
Hg 2b 0.000 0.995 0.500
Hg 4c 0.861 0.626 0.590
Pb 2a 0.000 0.080 0.000
O 4c 0.754 0.441 0.205
O 4c 0.890 0.442 0.011
O 4c 0.034 0.464 0.677
O 4c 0.635 0.867 0.246
O 4c 0.193 0.946 0.886
O 4c 0.153 0.966 0.565
Ti has 5 or 6 O at 1.74–2.08 Å, not counting any longer bonds; Hg has 2 or 6 O at 2.00–2.58 Å; Pb has 4 O at 2.34–2.44 Å.

The lowest states of the two searches for Sr5Ti6PbO18, in the potential:
group  atoms  Å³/atom  meV/atom
Pc        60    11.91       0.0
Pc        60    11.91       0.0
P1        60    11.91       0.1
P1        60    11.91       0.1
Pc        60    11.91       0.1
P1        60    11.91       0.1
Pm        30    11.92       0.1
Pm        30    11.92       0.1
P1        60    11.91       0.2
P1        60    11.91       0.2
P1        60    11.91       0.2
P1        60    11.91       0.3

The lowest of them:
Pc; a 5.534, b 16.557, c 7.798, α 90.0, β 90.2, γ 90.0
Sr 2a 0.119 0.334 0.697
Sr 2a 0.618 0.167 0.696
Sr 2a 0.619 0.500 0.696
Sr 2a 0.617 0.833 0.696
Sr 2a 0.118 0.666 0.696
Ti 2a 0.614 0.334 0.949
Ti 2a 0.114 0.168 0.949
Ti 2a 0.114 0.500 0.949
Ti 2a 0.114 0.832 0.950
Ti 2a 0.614 0.666 0.949
Ti 2a 0.604 0.000 0.946
Pb 2a 0.089 0.000 0.705
O 2a 0.879 0.419 0.931
O 2a 0.890 0.252 0.945
O 2a 0.634 0.329 0.689
O 2a 0.882 0.086 0.928
O 2a 0.379 0.415 0.931
O 2a 0.390 0.249 0.947
O 2a 0.388 0.084 0.932
O 2a 0.138 0.175 0.689
O 2a 0.135 0.505 0.689
O 2a 0.399 0.912 0.945
O 2a 0.378 0.747 0.930
O 2a 0.133 0.836 0.689
O 2a 0.391 0.581 0.946
O 2a 0.892 0.918 0.946
O 2a 0.878 0.752 0.932
O 2a 0.891 0.585 0.947
O 2a 0.637 0.661 0.689
O 2a 0.649 0.995 0.690
Sr has 12 O at 2.63–2.89 Å; Ti has 6 O at 1.84–2.10 Å; Pb has 9 O at 2.44–2.92 Å.

The lowest states of the two searches for Ti2HgO5, in the potential:
group  atoms  Å³/atom  meV/atom
P-1       16    12.46       0.0
P-1       16    12.46       0.0
P-1       16    12.50       1.4
P-1       16    12.50       1.4
P1        32    12.47       3.2
P-1       16    12.42       3.4
P-1       16    12.42       3.4
P1        32    12.65       7.4
P1        32    12.65       7.4
P-1       16    12.48       8.2
P-1       16    12.47       8.2
P1        32    12.63      10.0

The lowest of them:
P-1; a 3.720, b 6.380, c 9.196, α 72.1, β 84.9, γ 73.8
Ti 2i 0.728 0.476 0.655
Ti 2i 0.580 0.929 0.352
Hg 2i 0.127 0.235 0.010
O 2i 0.284 0.574 0.145
O 2i 0.422 0.945 0.857
O 2i 0.886 0.149 0.648
O 2i 0.422 0.199 0.408
O 2i 0.742 0.568 0.389
Ti has 5 or 6 O at 1.77–2.14 Å, not counting any longer bonds; Hg has 2 O at 2.02–2.03 Å.

The lowest states of the two searches for Ti3HgO7, in the potential:
group  atoms  Å³/atom  meV/atom
P21/c     44    11.89       0.0
P21/c     44    11.89       0.0
P21/c     44    11.87       2.0
P21/c     44    11.87       2.0
P-1       22    11.83       6.9
P-1       22    11.83       6.9
P1        44    12.10      24.6
P-1       44    12.22      26.9
P1        44    11.94      27.7
P1        44    11.94      27.7
P1        44    11.92      33.3
P1        44    11.92      35.9

The lowest of them:
P21/c; a 10.796, b 3.729, c 13.041, α 90.0, β 94.8, γ 90.0
Ti 4e 0.891 0.839 0.273
Ti 4e 0.567 0.775 0.346
Ti 4e 0.655 0.701 0.619
Hg 4e 0.133 0.737 0.491
O 4e 0.074 0.656 0.743
O 4e 0.387 0.783 0.381
O 4e 0.481 0.721 0.677
O 4e 0.909 0.859 0.413
O 4e 0.637 0.750 0.471
O 4e 0.710 0.784 0.269
O 4e 0.828 0.648 0.615
Ti has 5 or 6 O at 1.74–2.11 Å, not counting any longer bonds; Hg has 2 O at 2.04–2.06 Å.

The lowest states of the two searches for TiHg2O4, in the potential:
group  atoms  Å³/atom  meV/atom
P-1       14    13.54       0.0
C2        14    13.56       1.0
P21/c     28    12.84       1.3
P-1       14    13.89       8.9
P1        28    13.69      10.5
P2/c      14    13.78      13.3
Pc        28    13.01      14.8
P-1       28    14.31      15.1
P21/c     28    13.77      15.2
P21/c     28    12.97      16.1
P2        28    13.79      19.0
P-1       14    14.43      21.6

The lowest of them:
P-1; a 3.675, b 5.578, c 9.733, α 93.6, β 92.9, γ 107.4
Ti 2i 0.364 0.725 0.561
Hg 2i 0.239 0.289 0.096
Hg 2i 0.204 0.179 0.762
O 2i 0.886 0.230 0.922
O 2i 0.365 0.656 0.744
O 2i 0.173 0.353 0.471
O 2i 0.468 0.911 0.382
Ti has 6 O at 1.85–2.10 Å; Hg has 2 O at 2.02–2.05 Å.
